# Adsorption by DFT for F1-1: Zn4Cu5Si2

Its self-consistent runs, the preliminary ones and those for corrections included. Energies and band edges depend on the cutoff and k-points, and different programs and functionals share no zero. A gap that is reported also takes in k-points off these meshes
| Program | Functional | Cutoff (eV) | Cell | Å³/atom | k-points | Energy (eV) | Band edges on its mesh (eV) | Pressure (GPa) | Largest force (eV/Å) |
| --- | --- | --- | --- | --- | --- | --- | --- | --- | --- |
| Our DFT code | r2scan+rvv10 | 500 | Cu10Zn8Si4 | 12.663 | 14 | −95454.01461 |  | −0.129 | 0.0402 |
| Our DFT code | r2scan+rvv10 | 500 | Cu10Zn8Si4 | 12.665 | 48 | −95454.11230 |  | −0.000 | 0.0021 |
| Our DFT code | r2scan+rvv10 | 500 | Cu10Zn8Si4 | 12.665 | 99 | −95454.10231 |  | 0.001 | 0.0141 |
| Our DFT code | r2scan+rvv10 | 500 | Zn16Si8Cu20 | 30.441 | 12 | −190898.28714 |  | −1.670 | 0.0092 |
| Our DFT code | r2scan+rvv10 | 500 | Zn16Si8Cu20O1 | 29.765 | 6 | −191467.19141 |  | −1.563 | 0.2310 |
| Our DFT code | r2scan+rvv10 | 500 | Zn16Si8Cu20O1 | 29.765 | 6 | −191467.22996 |  | −1.580 | 0.1216 |
| Our DFT code | r2scan+rvv10 | 500 | Zn16Si8Cu20O1 | 29.765 | 15 | −191467.23319 |  | −1.587 | 0.1139 |
| Our DFT code | r2scan+rvv10 | 500 | Zn16Si8Cu20 | 30.441 | 15 | −190898.28772 |  | −1.677 | 0.0324 |
| Our DFT code | r2scan+rvv10 | 500 | Zn16Si8Cu20 | 30.441 | 6 | −190898.27638 |  | −1.649 | 0.0789 |
| Our DFT code | r2scan+rvv10 | 500 | Zn16Si8Cu20 | 30.441 | 6 | −190898.27251 |  | −1.648 | 0.0894 |
| Our DFT code | r2scan+rvv10 | 500 | Zn16Si8Cu20O1H1 | 29.118 | 6 | −191483.32199 |  | −1.512 | 0.1932 |
| Our DFT code | r2scan+rvv10 | 500 | Zn16Si8Cu20O1H1 | 29.118 | 6 | −191483.30906 |  | −1.508 | 0.2171 |
| Our DFT code | r2scan+rvv10 | 500 | Zn16Si8Cu20O1H1 | 29.118 | 6 | −191483.08573 |  | −1.694 | 0.4719 |
| Our DFT code | r2scan+rvv10 | 500 | Zn16Si8Cu20O1H1 | 29.118 | 8 | −191483.31013 |  | −1.478 | 0.2130 |
| Our DFT code | r2scan+rvv10 | 500 | Zn16Si8Cu20O1H1 | 29.118 | 8 | −191483.31006 |  | −1.477 | 0.2099 |
| Our DFT code | r2scan+rvv10 | 500 | Zn16Si8Cu20O1H1 | 29.118 | 18 | −191483.28097 |  | −1.486 | 0.2156 |
| Our DFT code | r2scan+rvv10 | 500 | Zn16Si8Cu20 | 30.441 | 8 | −190898.27645 |  | −1.653 | 0.0832 |
| Our DFT code | r2scan+rvv10 | 500 | O1H2 | 650.000 | 1 | −599.93122 | −7.5152 −0.2824 | −0.000 | 0.0027 |
| Our DFT code | r2scan+rvv10 | 500 | H2 | 975.000 | 1 | −31.80139 | −10.7587 0.1264 | 0.000 | 0.0089 |

Further known sources of error: the slab's atoms that were held still.
